# Charges and bonding: AlAsXeO5, polymorph S6

Calculated with VASP (r²SCAN+rVV10, r²SCAN and HSE06).

The nominal charges in AlAsXeO5 are Al +3, As +5, Xe +2 and O -2.

Charges and bonding of AlAsXeO5 in polymorph S6
Structure: S6 (P-1), 64 atoms
Spins: collinear, with opposed sublattices, the lowest order found in this cell; U − J: none
Method: Bader basins of the density in r²SCAN with rVV10, by critic2

Bader charges (e) and basin volumes (Å³), as each element's mean (± is the change with lighter settings and to HSE06, and at least 0.01)
Al: +2.52 ± 0.01, nominal charge +3, volume 3.6
As: +3.00 ± 0.05, nominal charge +5, volume 7.4
Xe: +0.02 ± 0.01, nominal charge +2, volume 69.7, sites from 0.00 to +0.03
O: -1.11 ± 0.01, nominal charge -2, volume 17.4, sites from -1.41 to -0.02
Nominal charges are assumed with the formula, for every polymorph alike, and need not be this structure's oxidation states

Hirshfeld charges (e), as each element's mean
Al +0.36, As +0.81, Xe +0.06, O -0.25

Least density on the line between neighbours (e/Å³), as a mean, with their mean distance and the ELF there
O–O: 3.72 at 1.21 Å, ELF 0.82
As–O: 1.42 at 1.67 Å, ELF 0.75
Al–O: 0.66 at 1.74 Å, ELF 0.72
Xe–O: 0.03 at 3.81 Å, ELF 0.01
Xe–Xe: 0.02 at 4.33 Å, ELF 0.02
Only the outer shell of Al counts in this ELF, which raises it beside that element even where a bond is ionic. A high value there doesn't show covalent bonding.

Range of the smooth density's electrostatic energy at the nuclei, among each element's sites (eV; not core levels: no exchange, correlation or one-centre terms)
Al 0.00, As 0.00, Xe 0.02, O 3.59

Moments of 0.1 μB or more, in spheres (radii O 0.55 Å; the spin outside is missed, so projected moments can be larger)
O +0.58, +0.58, -0.58, -0.58, -0.58, -0.58, +0.58, +0.58

Wall time and hardware
r²SCAN+rVV10, self-consistent (for the charges), in VASP at 600 eV, 64 atoms of S6 (P-1), 4 k-points, 284 bands: 1422 s on 16 CPU cores (AMD EPYC)
r²SCAN+rVV10, ELF of converged orbitals (for the charges), in VASP at 600 eV, 64 atoms of S6 (P-1), 4 k-points, 284 bands: 28 s on 16 CPU cores (AMD EPYC)
r²SCAN, self-consistent (for the charges' error bars), in VASP at 500 eV, 64 atoms of S6 (P-1), 2 k-points, 282 bands: 475 s on 16 CPU cores (AMD EPYC)
HSE06, self-consistent from converged r²SCAN orbitals (for the charges' error bars), in VASP at 500 eV, 64 atoms of S6 (P-1), 2 k-points, 240 bands: 1963 s on 16 CPU cores (AMD EPYC)
Bader basins in critic2, 64 atoms of S6 (P-1), grid 96×160×432: 24.5 s with 16 CPU threads (AMD EPYC)
Hirshfeld charges in critic2, 64 atoms of S6 (P-1), grid 96×160×432: 35.8 s with 16 CPU threads (AMD EPYC)
